# Self-consistent phonons for S3: TlPd2Cl5

Its self-consistent runs, the preliminary ones and those for corrections included. Energies and band edges depend on the cutoff and k-points, and different programs and functionals share no zero. A gap that is reported also takes in k-points off these meshes
| Program | Functional | Cutoff (eV) | Cell | Å³/atom | k-points | Energy (eV) | Band edges on its mesh (eV) | Pressure (GPa) | Largest force (eV/Å) |
| --- | --- | --- | --- | --- | --- | --- | --- | --- | --- |
| Our DFT code | r2scan+rvv10 | 500 | Tl2Pd4Cl10 | 23.811 | 18 | −61688.45669 | 5.4531 6.5808 | 0.016 | 0.0285 |
| Our DFT code | r2scan+rvv10 | 500 | Tl2Pd4Cl10 | 23.782 | 18 | −61688.45722 | 5.4642 6.5903 | 0.000 | 0.0004 |
| Our DFT code | r2scan+rvv10 | 500 | Tl2Pd4Cl10 | 23.782 | 61 | −61688.45729 | 5.4513 6.5390 | 0.000 | 0.0005 |
| Our DFT code | r2scan+rvv10 | 500 | Tl2Pd4Cl10 | 23.782 | 20 | −61688.45723 | 5.4645 6.5451 | 0.001 | 0.0005 |
| Our DFT code | r2scan+rvv10 | 500 | Tl4Pd8Cl20 | 24.513 | 10 | −123375.10047 | 5.1785 6.0927 | 0.384 | 2.3843 |
| Our DFT code | r2scan+rvv10 | 500 | Tl4Pd8Cl20 | 24.513 | 10 | −123375.48189 | 5.0585 6.0946 | 0.166 | 1.8684 |
| Our DFT code | r2scan+rvv10 | 500 | Tl4Pd8Cl20 | 24.513 | 10 | −123375.60872 | 5.1800 6.1244 | −0.085 | 1.5175 |
| Our DFT code | r2scan+rvv10 | 500 | Tl4Pd8Cl20 | 24.513 | 10 | −123375.11042 | 5.2021 5.9752 | −0.174 | 1.6867 |
| Our DFT code | r2scan+rvv10 | 500 | Tl4Pd8Cl20 | 24.513 | 10 | −123375.62278 | 5.1967 6.0451 | −0.141 | 2.2346 |
| Our DFT code | r2scan+rvv10 | 500 | Tl4Pd8Cl20 | 24.513 | 10 | −123375.62014 | 5.0563 6.0746 | −0.670 | 1.5781 |
| Our DFT code | r2scan+rvv10 | 500 | Tl4Pd8Cl20 | 24.513 | 10 | −123375.50211 | 5.1341 6.0787 | 0.067 | 1.6405 |
| Our DFT code | r2scan+rvv10 | 500 | Tl4Pd8Cl20 | 24.513 | 10 | −123375.27948 | 5.0933 6.0245 | −0.081 | 2.0887 |
| Our DFT code | r2scan+rvv10 | 500 | Tl4Pd8Cl20 | 24.513 | 10 | −123375.38078 | 5.0632 6.0772 | −0.912 | 2.5828 |
| Our DFT code | r2scan+rvv10 | 500 | Tl4Pd8Cl20 | 24.513 | 10 | −123375.27495 | 5.0480 6.0716 | −0.238 | 2.5349 |
| Our DFT code | r2scan+rvv10 | 500 | Tl4Pd8Cl20 | 24.513 | 10 | −123375.43632 | 5.1026 6.0199 | −0.478 | 1.8597 |
| Our DFT code | r2scan+rvv10 | 500 | Tl4Pd8Cl20 | 24.513 | 10 | −123375.31589 | 5.2519 6.0577 | −0.746 | 1.9723 |
| Our DFT code | r2scan+rvv10 | 500 | Tl4Pd8Cl20 | 24.513 | 10 | −123375.66191 | 5.1352 6.1112 | −0.616 | 1.9542 |
| Our DFT code | r2scan+rvv10 | 500 | Tl4Pd8Cl20 | 24.513 | 10 | −123375.57174 | 5.1198 6.1434 | 0.112 | 2.2257 |
